# Phonons of F1-1 in DFT: Cs8Na8LiGaCuAgCl20

Calculated with VASP (r²SCAN+rVV10) and phonopy.

## The displacements

| Run | Atom | Displacement (Å) | Energy above the undisplaced cell (meV) | Restoring force over displacement (eV/Å²) | Electronic steps |
| --- | --- | --- | --- | --- | --- |
| 1 | Li 1 | 0.0200 −0.0001 −0.0001 | 0.23 | 2.582 | 17 |
| 2 | Li 1 | −0.0005 0.0200 −0.0001 | 0.35 | 3.177 | 17 |
| 3 | Li 1 | −0.0056 −0.0040 0.0188 | 0.75 | 2.607 | 17 |
| 4 | Na 2 | 0.0200 −0.0001 −0.0001 | 0.14 | 0.892 | 17 |
| 5 | Na 2 | −0.0005 0.0200 −0.0001 | 0.47 | 2.575 | 17 |
| 6 | Na 2 | −0.0056 −0.0040 0.0188 | 0.36 | 2.997 | 17 |
| 7 | Na 3 | 0.0200 −0.0001 −0.0001 | 0.38 | 1.779 | 15 |
| 8 | Na 3 | −0.0005 0.0200 −0.0001 | 0.70 | 2.818 | 15 |
| 9 | Na 3 | −0.0056 −0.0040 0.0188 | 0.59 | 3.114 | 15 |
| 10 | Na 4 | 0.0200 −0.0001 −0.0001 | 0.30 | 0.992 | 17 |
| 11 | Na 4 | −0.0005 0.0200 −0.0001 | 0.73 | 2.935 | 17 |
| 12 | Na 4 | −0.0056 −0.0040 0.0188 | 0.20 | 1.848 | 17 |
| 13 | Na 5 | 0.0200 −0.0001 −0.0001 | 0.27 | 1.776 | 17 |
| 14 | Na 5 | −0.0005 0.0200 −0.0001 | 0.63 | 2.460 | 17 |
| 15 | Na 5 | −0.0056 −0.0040 0.0188 | 0.63 | 3.442 | 17 |
| 16 | Na 6 | 0.0200 −0.0001 −0.0001 | 0.18 | 1.758 | 15 |
| 17 | Na 6 | −0.0005 0.0200 −0.0001 | 1.06 | 4.277 | 17 |
| 18 | Na 6 | −0.0056 −0.0040 0.0188 | 0.45 | 2.101 | 18 |
| 19 | Na 7 | 0.0200 −0.0001 −0.0001 | 0.30 | 0.983 | 17 |
| 20 | Na 7 | −0.0005 0.0200 −0.0001 | 0.35 | 1.827 | 15 |
| 21 | Na 7 | −0.0056 −0.0040 0.0188 | 0.54 | 2.599 | 15 |
| 22 | Na 8 | 0.0200 −0.0001 −0.0001 | 0.11 | 1.662 | 17 |
| 23 | Na 8 | −0.0005 0.0200 −0.0001 | 0.50 | 2.239 | 17 |
| 24 | Na 8 | −0.0056 −0.0040 0.0188 | 0.76 | 2.296 | 17 |
| 25 | Na 9 | 0.0200 −0.0001 −0.0001 | 0.25 | 1.995 | 17 |
| 26 | Na 9 | −0.0005 0.0200 −0.0001 | 0.11 | 2.128 | 15 |
| 27 | Na 9 | −0.0056 −0.0040 0.0188 | 0.48 | 1.997 | 15 |
| 28 | Cl 10 | 0.0200 −0.0001 −0.0001 | 0.33 | 3.698 | 17 |
| 29 | Cl 10 | −0.0005 0.0200 −0.0001 | 0.56 | 3.113 | 18 |
| 30 | Cl 10 | −0.0056 −0.0040 0.0188 | 0.38 | 2.137 | 17 |
| 31 | Cl 11 | 0.0200 −0.0001 −0.0001 | 0.03 | 1.853 | 17 |
| 32 | Cl 11 | −0.0005 0.0200 −0.0001 | 1.51 | 6.075 | 17 |
| 33 | Cl 11 | −0.0056 −0.0040 0.0188 | 1.24 | 2.270 | 17 |
| 34 | Cl 12 | 0.0200 −0.0001 −0.0001 | 0.13 | 2.615 | 15 |
| 35 | Cl 12 | −0.0005 0.0200 −0.0001 | 0.33 | 2.573 | 17 |
| 36 | Cl 12 | −0.0056 −0.0040 0.0188 | 0.32 | 1.813 | 17 |
| 37 | Cl 13 | 0.0200 −0.0001 −0.0001 | 0.22 | 2.055 | 17 |
| 38 | Cl 13 | −0.0005 0.0200 −0.0001 | 0.41 | 2.850 | 17 |
| 39 | Cl 13 | −0.0056 −0.0040 0.0188 | 0.57 | 3.217 | 17 |
| 40 | Cl 14 | 0.0200 −0.0001 −0.0001 | 0.48 | 2.845 | 17 |
| 41 | Cl 14 | −0.0005 0.0200 −0.0001 | 0.55 | 2.590 | 18 |
| 42 | Cl 14 | −0.0056 −0.0040 0.0188 | 0.45 | 2.550 | 18 |
| 43 | Cl 15 | 0.0200 −0.0001 −0.0001 | 0.60 | 1.520 | 17 |
| 44 | Cl 15 | −0.0005 0.0200 −0.0001 | 0.62 | 2.549 | 17 |
| 45 | Cl 15 | −0.0056 −0.0040 0.0188 | 0.23 | 1.686 | 16 |
| 46 | Cl 16 | 0.0200 −0.0001 −0.0001 | −0.07 | 1.423 | 15 |
| 47 | Cl 16 | −0.0005 0.0200 −0.0001 | 0.40 | 3.000 | 17 |
| 48 | Cl 16 | −0.0056 −0.0040 0.0188 | 0.90 | 3.288 | 17 |
| 49 | Cl 17 | 0.0200 −0.0001 −0.0001 | 1.09 | 3.250 | 17 |
| 50 | Cl 17 | −0.0005 0.0200 −0.0001 | 0.80 | 2.767 | 17 |
| 51 | Cl 17 | −0.0056 −0.0040 0.0188 | 0.34 | 1.989 | 15 |
| 52 | Cl 18 | 0.0200 −0.0001 −0.0001 | 0.83 | 2.190 | 17 |
| 53 | Cl 18 | −0.0005 0.0200 −0.0001 | 0.41 | 2.064 | 17 |
| 54 | Cl 18 | −0.0056 −0.0040 0.0188 | 0.49 | 2.199 | 17 |
| 55 | Cl 19 | 0.0200 −0.0001 −0.0001 | 0.64 | 1.790 | 17 |
| 56 | Cl 19 | −0.0005 0.0200 −0.0001 | 0.72 | 2.470 | 17 |
| 57 | Cl 19 | −0.0056 −0.0040 0.0188 | 0.55 | 3.033 | 17 |
| 58 | Cl 20 | 0.0200 −0.0001 −0.0001 | 0.48 | 2.220 | 18 |
| 59 | Cl 20 | −0.0005 0.0200 −0.0001 | 0.65 | 2.882 | 17 |
| 60 | Cl 20 | −0.0056 −0.0040 0.0188 | 0.45 | 2.061 | 17 |
| 61 | Cl 21 | 0.0200 −0.0001 −0.0001 | 0.12 | 2.098 | 17 |
| 62 | Cl 21 | −0.0005 0.0200 −0.0001 | 0.53 | 2.784 | 17 |
| 63 | Cl 21 | −0.0056 −0.0040 0.0188 | 0.38 | 1.481 | 17 |
| 64 | Cl 22 | 0.0200 −0.0001 −0.0001 | 0.50 | 2.241 | 18 |
| 65 | Cl 22 | −0.0005 0.0200 −0.0001 | 0.33 | 2.658 | 18 |
| 66 | Cl 22 | −0.0056 −0.0040 0.0188 | 0.75 | 3.214 | 17 |
| 67 | Cl 23 | 0.0200 −0.0001 −0.0001 | 0.59 | 2.190 | 14 |
| 68 | Cl 23 | −0.0005 0.0200 −0.0001 | 0.87 | 3.380 | 17 |
| 69 | Cl 23 | −0.0056 −0.0040 0.0188 | 0.35 | 3.533 | 15 |
| 70 | Cl 24 | 0.0200 −0.0001 −0.0001 | 0.76 | 2.716 | 17 |
| 71 | Cl 24 | −0.0005 0.0200 −0.0001 | 1.03 | 3.546 | 17 |
| 72 | Cl 24 | −0.0056 −0.0040 0.0188 | 0.72 | 3.006 | 17 |
| 73 | Cl 25 | 0.0200 −0.0001 −0.0001 | 0.34 | 2.629 | 17 |
| 74 | Cl 25 | −0.0005 0.0200 −0.0001 | 0.72 | 5.546 | 17 |
| 75 | Cl 25 | −0.0056 −0.0040 0.0188 | 1.27 | 4.726 | 17 |
| 76 | Cl 26 | 0.0200 −0.0001 −0.0001 | 0.99 | 3.253 | 17 |
| 77 | Cl 26 | −0.0005 0.0200 −0.0001 | −0.20 | 1.893 | 17 |
| 78 | Cl 26 | −0.0056 −0.0040 0.0188 | 0.92 | 2.814 | 17 |
| 79 | Cl 27 | 0.0200 −0.0001 −0.0001 | 0.62 | 1.533 | 17 |
| 80 | Cl 27 | −0.0005 0.0200 −0.0001 | 0.48 | 2.352 | 18 |
| 81 | Cl 27 | −0.0056 −0.0040 0.0188 | 1.09 | 4.734 | 15 |
| 82 | Cl 28 | 0.0200 −0.0001 −0.0001 | 1.83 | 3.187 | 17 |
| 83 | Cl 28 | −0.0005 0.0200 −0.0001 | 0.42 | 3.530 | 17 |
| 84 | Cl 28 | −0.0056 −0.0040 0.0188 | −0.64 | 1.582 | 17 |
| 85 | Cl 29 | 0.0200 −0.0001 −0.0001 | 0.28 | 3.453 | 17 |
| 86 | Cl 29 | −0.0005 0.0200 −0.0001 | 0.84 | 1.736 | 17 |
| 87 | Cl 29 | −0.0056 −0.0040 0.0188 | 0.65 | 6.654 | 15 |
| 88 | Cu 30 | 0.0200 −0.0001 −0.0001 | 0.49 | 2.335 | 14 |
| 89 | Cu 30 | −0.0005 0.0200 −0.0001 | 1.12 | 5.518 | 17 |
| 90 | Cu 30 | −0.0056 −0.0040 0.0188 | 1.26 | 6.751 | 17 |
| 91 | Ga 31 | 0.0200 −0.0001 −0.0001 | 0.68 | 4.575 | 17 |
| 92 | Ga 31 | −0.0005 0.0200 −0.0001 | 2.06 | 9.621 | 13 |
| 93 | Ga 31 | −0.0056 −0.0040 0.0188 | 1.33 | 7.514 | 15 |
| 94 | Ag 32 | 0.0200 −0.0001 −0.0001 | 0.14 | 2.691 | 17 |
| 95 | Ag 32 | −0.0005 0.0200 −0.0001 | 0.68 | 4.673 | 15 |
| 96 | Ag 32 | −0.0056 −0.0040 0.0188 | 0.75 | 3.822 | 17 |
| 97 | Cs 33 | 0.0200 −0.0001 −0.0001 | 0.36 | 2.229 | 17 |
| 98 | Cs 33 | −0.0005 0.0200 −0.0001 | 0.52 | 1.797 | 17 |
| 99 | Cs 33 | −0.0056 −0.0040 0.0188 | 0.42 | 2.057 | 17 |
| 100 | Cs 34 | 0.0200 −0.0001 −0.0001 | 0.44 | 1.983 | 17 |
| 101 | Cs 34 | −0.0005 0.0200 −0.0001 | 0.19 | 1.949 | 17 |
| 102 | Cs 34 | −0.0056 −0.0040 0.0188 | 0.53 | 2.305 | 17 |
| 103 | Cs 35 | 0.0200 −0.0001 −0.0001 | 0.44 | 2.709 | 17 |
| 104 | Cs 35 | −0.0005 0.0200 −0.0001 | 0.13 | 1.931 | 17 |
| 105 | Cs 35 | −0.0056 −0.0040 0.0188 | 0.59 | 2.238 | 15 |
| 106 | Cs 36 | 0.0200 −0.0001 −0.0001 | 0.16 | 2.280 | 14 |
| 107 | Cs 36 | −0.0005 0.0200 −0.0001 | 0.55 | 2.081 | 17 |
| 108 | Cs 36 | −0.0056 −0.0040 0.0188 | 0.64 | 2.475 | 18 |
| 109 | Cs 37 | 0.0200 −0.0001 −0.0001 | 0.75 | 2.924 | 17 |
| 110 | Cs 37 | −0.0005 0.0200 −0.0001 | 0.95 | 2.623 | 15 |
| 111 | Cs 37 | −0.0056 −0.0040 0.0188 | 0.35 | 2.017 | 17 |
| 112 | Cs 38 | 0.0200 −0.0001 −0.0001 | 0.79 | 2.532 | 17 |
| 113 | Cs 38 | −0.0005 0.0200 −0.0001 | 0.31 | 2.172 | 17 |
| 114 | Cs 38 | −0.0056 −0.0040 0.0188 | 0.38 | 2.261 | 14 |
| 115 | Cs 39 | 0.0200 −0.0001 −0.0001 | 0.59 | 1.688 | 17 |
| 116 | Cs 39 | −0.0005 0.0200 −0.0001 | 0.10 | 1.815 | 13 |
| 117 | Cs 39 | −0.0056 −0.0040 0.0188 | 0.47 | 1.605 | 17 |
| 118 | Cs 40 | 0.0200 −0.0001 −0.0001 | 0.20 | 1.745 | 17 |
| 119 | Cs 40 | −0.0005 0.0200 −0.0001 | 0.65 | 2.286 | 15 |
| 120 | Cs 40 | −0.0056 −0.0040 0.0188 | 0.30 | 2.131 | 17 |
| 121 | Li 1 | −0.0200 0.0001 0.0001 | 0.51 | 2.474 | 17 |
| 122 | Li 1 | 0.0005 −0.0200 0.0001 | 0.75 | 3.215 | 15 |
| 123 | Li 1 | 0.0056 0.0040 −0.0188 | 0.73 | 4.204 | 17 |
| 124 | Na 2 | −0.0200 0.0001 0.0001 | 0.22 | 1.556 | 17 |
| 125 | Na 2 | 0.0005 −0.0200 0.0001 | 0.62 | 3.542 | 15 |
| 126 | Na 2 | 0.0056 0.0040 −0.0188 | 0.72 | 2.080 | 13 |
| 127 | Na 3 | −0.0200 0.0001 0.0001 | 0.38 | 1.862 | 15 |
| 128 | Na 3 | 0.0005 −0.0200 0.0001 | 0.61 | 2.544 | 17 |
| 129 | Na 3 | 0.0056 0.0040 −0.0188 | 0.48 | 1.981 | 17 |
| 130 | Na 4 | −0.0200 0.0001 0.0001 | 0.15 | 1.155 | 17 |
| 131 | Na 4 | 0.0005 −0.0200 0.0001 | 0.38 | 2.057 | 18 |
| 132 | Na 4 | 0.0056 0.0040 −0.0188 | 0.62 | 2.433 | 17 |
| 133 | Na 5 | −0.0200 0.0001 0.0001 | 0.40 | 1.965 | 15 |
| 134 | Na 5 | 0.0005 −0.0200 0.0001 | 0.35 | 3.075 | 15 |
| 135 | Na 5 | 0.0056 0.0040 −0.0188 | 0.66 | 2.706 | 18 |
| 136 | Na 6 | −0.0200 0.0001 0.0001 | 0.48 | 1.014 | 15 |
| 137 | Na 6 | 0.0005 −0.0200 0.0001 | 0.57 | 3.167 | 17 |
| 138 | Na 6 | 0.0056 0.0040 −0.0188 | 0.55 | 2.505 | 17 |
| 139 | Na 7 | −0.0200 0.0001 0.0001 | 0.25 | 1.425 | 18 |
| 140 | Na 7 | 0.0005 −0.0200 0.0001 | 0.67 | 2.683 | 18 |
| 141 | Na 7 | 0.0056 0.0040 −0.0188 | 0.31 | 1.691 | 18 |
| 142 | Na 8 | −0.0200 0.0001 0.0001 | 0.36 | 1.253 | 18 |
| 143 | Na 8 | 0.0005 −0.0200 0.0001 | 0.44 | 2.379 | 17 |
| 144 | Na 8 | 0.0056 0.0040 −0.0188 | 0.32 | 2.839 | 15 |
| 145 | Na 9 | −0.0200 0.0001 0.0001 | 0.61 | 3.099 | 18 |
| 146 | Na 9 | 0.0005 −0.0200 0.0001 | 0.60 | 2.271 | 15 |
| 147 | Na 9 | 0.0056 0.0040 −0.0188 | 0.14 | 0.694 | 17 |
| 148 | Cl 10 | −0.0200 0.0001 0.0001 | 1.15 | 3.703 | 17 |
| 149 | Cl 10 | 0.0005 −0.0200 0.0001 | 0.68 | 3.137 | 17 |
| 150 | Cl 10 | 0.0056 0.0040 −0.0188 | 0.47 | 2.081 | 18 |
| 151 | Cl 11 | −0.0200 0.0001 0.0001 | 0.70 | 1.787 | 17 |
| 152 | Cl 11 | 0.0005 −0.0200 0.0001 | 0.83 | 5.592 | 17 |
| 153 | Cl 11 | 0.0056 0.0040 −0.0188 | −0.35 | 2.231 | 15 |
| 154 | Cl 12 | −0.0200 0.0001 0.0001 | 0.92 | 2.658 | 17 |
| 155 | Cl 12 | 0.0005 −0.0200 0.0001 | 0.68 | 2.505 | 17 |
| 156 | Cl 12 | 0.0056 0.0040 −0.0188 | 0.39 | 1.756 | 17 |
| 157 | Cl 13 | −0.0200 0.0001 0.0001 | 0.59 | 2.067 | 17 |
| 158 | Cl 13 | 0.0005 −0.0200 0.0001 | 0.69 | 2.744 | 15 |
| 159 | Cl 13 | 0.0056 0.0040 −0.0188 | 0.69 | 3.112 | 17 |
| 160 | Cl 14 | −0.0200 0.0001 0.0001 | 0.65 | 2.847 | 17 |
| 161 | Cl 14 | 0.0005 −0.0200 0.0001 | 0.48 | 2.560 | 17 |
| 162 | Cl 14 | 0.0056 0.0040 −0.0188 | 0.58 | 2.572 | 17 |
| 163 | Cl 15 | −0.0200 0.0001 0.0001 | 0.01 | 1.587 | 15 |
| 164 | Cl 15 | 0.0005 −0.0200 0.0001 | 0.42 | 2.646 | 18 |
| 165 | Cl 15 | 0.0056 0.0040 −0.0188 | 0.43 | 1.649 | 17 |
| 166 | Cl 16 | −0.0200 0.0001 0.0001 | 0.64 | 1.434 | 17 |
| 167 | Cl 16 | 0.0005 −0.0200 0.0001 | 0.77 | 2.916 | 17 |
| 168 | Cl 16 | 0.0056 0.0040 −0.0188 | 0.40 | 3.107 | 19 |
| 169 | Cl 17 | −0.0200 0.0001 0.0001 | 0.18 | 3.121 | 15 |
| 170 | Cl 17 | 0.0005 −0.0200 0.0001 | 0.30 | 2.811 | 15 |
| 171 | Cl 17 | 0.0056 0.0040 −0.0188 | 0.46 | 2.049 | 17 |
| 172 | Cl 18 | −0.0200 0.0001 0.0001 | 0.03 | 2.122 | 17 |
| 173 | Cl 18 | 0.0005 −0.0200 0.0001 | 0.42 | 2.120 | 17 |
| 174 | Cl 18 | 0.0056 0.0040 −0.0188 | 0.39 | 2.223 | 16 |
| 175 | Cl 19 | −0.0200 0.0001 0.0001 | 0.08 | 1.814 | 17 |
| 176 | Cl 19 | 0.0005 −0.0200 0.0001 | 0.28 | 2.588 | 17 |
| 177 | Cl 19 | 0.0056 0.0040 −0.0188 | 0.68 | 3.140 | 17 |
| 178 | Cl 20 | −0.0200 0.0001 0.0001 | 0.41 | 2.228 | 18 |
| 179 | Cl 20 | 0.0005 −0.0200 0.0001 | 0.50 | 2.927 | 17 |
| 180 | Cl 20 | 0.0056 0.0040 −0.0188 | 0.37 | 2.056 | 17 |
| 181 | Cl 21 | −0.0200 0.0001 0.0001 | 0.72 | 2.137 | 17 |
| 182 | Cl 21 | 0.0005 −0.0200 0.0001 | 0.56 | 2.719 | 15 |
| 183 | Cl 21 | 0.0056 0.0040 −0.0188 | 0.20 | 1.436 | 17 |
| 184 | Cl 22 | −0.0200 0.0001 0.0001 | 0.38 | 2.182 | 18 |
| 185 | Cl 22 | 0.0005 −0.0200 0.0001 | 0.72 | 2.581 | 15 |
| 186 | Cl 22 | 0.0056 0.0040 −0.0188 | 0.51 | 3.064 | 17 |
| 187 | Cl 23 | −0.0200 0.0001 0.0001 | 0.29 | 2.280 | 17 |
| 188 | Cl 23 | 0.0005 −0.0200 0.0001 | 0.45 | 3.220 | 19 |
| 189 | Cl 23 | 0.0056 0.0040 −0.0188 | 1.05 | 3.497 | 15 |
| 190 | Cl 24 | −0.0200 0.0001 0.0001 | 0.33 | 2.739 | 17 |
| 191 | Cl 24 | 0.0005 −0.0200 0.0001 | 0.37 | 3.471 | 18 |
| 192 | Cl 24 | 0.0056 0.0040 −0.0188 | 0.47 | 2.975 | 17 |
| 193 | Cl 25 | −0.0200 0.0001 0.0001 | 0.68 | 2.509 | 17 |
| 194 | Cl 25 | 0.0005 −0.0200 0.0001 | 1.58 | 6.012 | 15 |
| 195 | Cl 25 | 0.0056 0.0040 −0.0188 | 0.62 | 4.752 | 17 |
| 196 | Cl 26 | −0.0200 0.0001 0.0001 | 0.37 | 3.548 | 17 |
| 197 | Cl 26 | 0.0005 −0.0200 0.0001 | 0.94 | 1.870 | 15 |
| 198 | Cl 26 | 0.0056 0.0040 −0.0188 | 0.18 | 2.733 | 17 |
| 199 | Cl 27 | −0.0200 0.0001 0.0001 | −0.01 | 1.518 | 17 |
| 200 | Cl 27 | 0.0005 −0.0200 0.0001 | 0.47 | 2.420 | 17 |
| 201 | Cl 27 | 0.0056 0.0040 −0.0188 | 0.86 | 5.056 | 17 |
| 202 | Cl 28 | −0.0200 0.0001 0.0001 | −0.57 | 3.158 | 16 |
| 203 | Cl 28 | 0.0005 −0.0200 0.0001 | 1.01 | 3.668 | 17 |
| 204 | Cl 28 | 0.0056 0.0040 −0.0188 | 1.27 | 1.598 | 17 |
| 205 | Cl 29 | −0.0200 0.0001 0.0001 | 1.07 | 3.317 | 17 |
| 206 | Cl 29 | 0.0005 −0.0200 0.0001 | −0.15 | 1.728 | 15 |
| 207 | Cl 29 | 0.0056 0.0040 −0.0188 | 2.12 | 7.255 | 17 |
| 208 | Cu 30 | −0.0200 0.0001 0.0001 | 0.43 | 2.320 | 17 |
| 209 | Cu 30 | 0.0005 −0.0200 0.0001 | 1.01 | 5.122 | 17 |
| 210 | Cu 30 | 0.0056 0.0040 −0.0188 | 1.31 | 6.147 | 17 |
| 211 | Ga 31 | −0.0200 0.0001 0.0001 | 1.07 | 4.026 | 17 |
| 212 | Ga 31 | 0.0005 −0.0200 0.0001 | 1.83 | 9.885 | 17 |
| 213 | Ga 31 | 0.0056 0.0040 −0.0188 | 1.67 | 7.382 | 17 |
| 214 | Ag 32 | −0.0200 0.0001 0.0001 | 0.97 | 2.857 | 17 |
| 215 | Ag 32 | 0.0005 −0.0200 0.0001 | 1.18 | 4.702 | 17 |
| 216 | Ag 32 | 0.0056 0.0040 −0.0188 | 0.78 | 3.850 | 17 |
| 217 | Cs 33 | −0.0200 0.0001 0.0001 | 0.53 | 2.209 | 17 |
| 218 | Cs 33 | 0.0005 −0.0200 0.0001 | 0.19 | 1.805 | 15 |
| 219 | Cs 33 | 0.0056 0.0040 −0.0188 | 0.41 | 2.090 | 18 |
| 220 | Cs 34 | −0.0200 0.0001 0.0001 | 0.36 | 2.011 | 17 |
| 221 | Cs 34 | 0.0005 −0.0200 0.0001 | 0.58 | 1.911 | 17 |
| 222 | Cs 34 | 0.0056 0.0040 −0.0188 | 0.38 | 2.264 | 17 |
| 223 | Cs 35 | −0.0200 0.0001 0.0001 | 0.65 | 2.751 | 17 |
| 224 | Cs 35 | 0.0005 −0.0200 0.0001 | 0.63 | 1.875 | 17 |
| 225 | Cs 35 | 0.0056 0.0040 −0.0188 | 0.31 | 2.233 | 17 |
| 226 | Cs 36 | −0.0200 0.0001 0.0001 | 0.75 | 2.305 | 18 |
| 227 | Cs 36 | 0.0005 −0.0200 0.0001 | 0.29 | 2.120 | 17 |
| 228 | Cs 36 | 0.0056 0.0040 −0.0188 | 0.35 | 2.510 | 18 |
| 229 | Cs 37 | −0.0200 0.0001 0.0001 | 0.41 | 2.909 | 18 |
| 230 | Cs 37 | 0.0005 −0.0200 0.0001 | 0.11 | 2.712 | 15 |
| 231 | Cs 37 | 0.0056 0.0040 −0.0188 | 0.46 | 2.074 | 17 |
| 232 | Cs 38 | −0.0200 0.0001 0.0001 | 0.22 | 2.501 | 17 |
| 233 | Cs 38 | 0.0005 −0.0200 0.0001 | 0.56 | 2.165 | 18 |
| 234 | Cs 38 | 0.0056 0.0040 −0.0188 | 0.51 | 2.253 | 17 |
| 235 | Cs 39 | −0.0200 0.0001 0.0001 | 0.09 | 1.710 | 17 |
| 236 | Cs 39 | 0.0005 −0.0200 0.0001 | 0.60 | 1.767 | 15 |
| 237 | Cs 39 | 0.0056 0.0040 −0.0188 | 0.17 | 1.592 | 17 |
| 238 | Cs 40 | −0.0200 0.0001 0.0001 | 0.49 | 1.727 | 17 |
| 239 | Cs 40 | 0.0005 −0.0200 0.0001 | 0.25 | 2.270 | 17 |
| 240 | Cs 40 | 0.0056 0.0040 −0.0188 | 0.55 | 2.137 | 15 |

## The run that the report quotes

```
DAV:  11    -0.474196728356E+03    0.94076E-04   -0.75864E-05   544   0.337E-02    0.388E-02
DAV:  12    -0.474196752812E+03   -0.24457E-04   -0.14116E-05   536   0.267E-02    0.711E-02
DAV:  13    -0.474196743021E+03    0.97912E-05   -0.50047E-06   424   0.975E-03    0.424E-02
DAV:  14    -0.474196737787E+03    0.52336E-05   -0.17085E-06   368   0.601E-03    0.172E-02
DAV:  15    -0.474196735057E+03    0.27305E-05   -0.56834E-07   312   0.367E-03    0.928E-03
DAV:  16    -0.474196732586E+03    0.24708E-05   -0.34050E-07   328   0.371E-03    0.406E-03
DAV:  17    -0.474196731902E+03    0.68370E-06   -0.20799E-07   320   0.267E-03
   1 F= -.47419673E+03 E0= -.47419673E+03  d E =-.249976E-80
```

```
  FREE ENERGIE OF THE ION-ELECTRON SYSTEM (eV)
  ---------------------------------------------------
  free  energy   TOTEN  =      -474.19673190 eV

  energy  without entropy=     -474.19673190  energy(sigma->0) =     -474.19673190
 POSITION                                       TOTAL-FORCE (eV/Angst)
 -----------------------------------------------------------------------------------
     -0.35775      6.55042     10.01948         0.009321      0.007118     -0.002972
      3.24533      5.79180      7.60800        -0.002469     -0.001677      0.013632
      1.33479     -0.95754      7.34528         0.000616      0.001316      0.005607
      7.77677     -0.01489      4.46572        -0.007150     -0.005031      0.011971
      3.90344      8.66787      4.63569         0.001598     -0.010030      0.004585
      2.20241      1.86246      4.26346         0.013846     -0.005223      0.004174
      6.63699      7.57542      7.30483        -0.003105      0.004969     -0.002026
      2.15531      5.58315      0.66645         0.006727     -0.009398     -0.012435
      5.79809      4.68243     10.28710         0.002875      0.009350      0.002126
      1.13636     -2.39094     11.50469         0.016610     -0.002399      0.004845
      8.30167      0.54450      1.69563         0.013291     -0.117706     -0.042780
      6.49224      7.71076      4.48833         0.021307      0.008271      0.006907
      1.41672     -0.63672      4.68635         0.006762      0.005804      0.001800
      3.21598      6.85588      2.78122         0.005359     -0.000057      0.004458
      4.82231      0.90366      3.88202        -0.009843     -0.004178     -0.003796
      0.32720      6.74590      7.75646         0.013516      0.006208      0.004973
     -2.59698      7.40631     10.17625        -0.014177     -0.014042     -0.004310
     -1.29250      0.00234      7.30681        -0.020943      0.001271     -0.007693
      3.80342      8.40612      7.29245        -0.013006     -0.008759     -0.001194
      2.57737      3.93871      5.82298        -0.002058     -0.003013     -0.003387
      5.92330      4.91709      7.39738         0.016707     -0.000714     -0.001781
      5.67415      1.91830     10.58920         0.000536      0.007786     -0.009386
     -0.68427      4.43945     10.98649        -0.002867      0.002001      0.007655
      2.06361      1.09656      9.03805        -0.010118     -0.016175     -0.013443
      3.05158      4.65724     10.02102         0.006365      0.020831     -0.008151
      1.87463      2.98574      1.82351        -0.007512      0.015279     -0.019117
     -0.66032      2.74354      4.40548        -0.014464     -0.014144     -0.001342
     -0.15134      7.06046      0.91475        -0.061258      0.016275      0.038681
      5.18292      4.63476      0.27540         0.017496     -0.023629      0.038991
      2.36332      2.67567     10.71570        -0.000527     -0.001327      0.003881
     -0.62253      2.89356      2.00211        -0.019544      0.190048     -0.044148
      7.88882      4.71073      0.42834         0.038119     -0.047348      0.055451
      0.31677      6.18695      4.29955         0.003169     -0.012765     -0.004513
      4.87272      1.68361      7.28687        -0.001878      0.010711     -0.000975
      4.03971     -1.14952     10.72076         0.004406      0.017007     -0.008778
      2.03591      9.67856      1.20725         0.019933     -0.008715     -0.007371
     -0.71512      0.17059     10.71068        -0.008692     -0.019785     -0.004631
      5.84554      8.05507      0.95498        -0.016419     -0.000477     -0.001451
      5.33800      4.41157      3.82051        -0.010085      0.011864     -0.011570
     -0.18655      3.34394      7.80363         0.007557     -0.009518      0.007513
 -----------------------------------------------------------------------------------
    total drift:                               -0.003315     -0.004608      0.011063
```

Further known sources of error: the phonons' missing dipole–dipole term.
